# A search for the whole electrode reaction for F1-1: K7Na7Tl7Ag7Hg8O18

Its self-consistent runs, the preliminary ones and those for corrections included. Energies and band edges depend on the cutoff and k-points, and different programs and functionals share no zero
| Program | Functional | Cutoff (eV) | Cell | Å³/atom | k-points | Energy (eV) | Pressure (GPa) | Largest force (eV/Å) |
| --- | --- | --- | --- | --- | --- | --- | --- | --- |
| VASP | r2scan+rvv10 (spin) | 500 | Ag6Hg2 | 18.303 | 9 | −209.60367 |  | 0.0257 |
| VASP | r2scan+rvv10 | 600 | Ag6Hg2 | 17.900 | 12 | −210.14718 | 0.044 | 0.0015 |
| VASP | r2scan+rvv10 (spin) | 500 | Ag6Hg2 | 17.900 | 24 | −209.84891 |  | 0.0394 |
| VASP | r2scan+rvv10 | 500 | Ag6Hg2 | 17.900 | 24 | −209.84891 |  | 0.0335 |
| VASP | r2scan+rvv10 | 600 | Ag6Hg2 | 17.900 | 40 | −209.99710 | 0.099 | 0.0469 |
| VASP | r2scan+rvv10 (spin) | 500 | Tl1Hg15 | 27.606 | 6 | −782.81594 |  | 0.0606 |
| VASP | r2scan+rvv10 | 600 | Tl1Hg15 | 25.848 | 8 | −783.14044 | 0.001 | 0.0150 |
| VASP | r2scan+rvv10 (spin) | 500 | Tl1Hg15 | 25.848 | 10 | −783.08924 |  | 0.0207 |
| VASP | r2scan+rvv10 | 500 | Tl1Hg15 | 25.848 | 10 | −783.08923 |  | 0.0210 |
| VASP | r2scan+rvv10 | 600 | Tl1Hg15 | 25.848 | 21 | −783.16086 | −0.036 | 0.0274 |
| VASP | r2scan+rvv10 (spin) | 500 | K2Hg1O2 | 21.337 | 12 | −82.66192 |  | 0.1277 |
| VASP | r2scan+rvv10 | 600 | K2Hg1O2 | 20.625 | 8 | −82.68436 | 0.037 | 0.0053 |
| VASP | r2scan+rvv10 | 600 | K2Hg1O2 | 20.625 | 30 | −82.68545 | 0.046 | 0.0043 |
| VASP | r2scan+rvv10 (spin) | 500 | Na2Hg1O2 | 15.313 | 12 | −73.00563 |  | 0.1252 |
| VASP | r2scan+rvv10 | 600 | Na2Hg1O2 | 14.838 | 12 | −73.02778 | 0.031 | 0.0040 |
| VASP | r2scan+rvv10 | 600 | Na2Hg1O2 | 14.838 | 30 | −73.02531 | 0.195 | 0.0039 |
| VASP | r2scan+rvv10 (spin) | 500 | K2Tl2O2 | 23.227 | 13 | −139.82937 |  | 0.0550 |
| VASP | r2scan+rvv10 | 600 | K2Tl2O2 | 22.720 | 9 | −139.84174 | 0.015 | 0.0105 |
| VASP | r2scan+rvv10 | 600 | K2Tl2O2 | 22.720 | 50 | −139.83943 | 0.024 | 0.0108 |
| VASP | r2scan+rvv10 (spin) | 500 | Na1Tl1O2 | 13.390 | 16 | −72.49632 |  | 0.0264 |
| VASP | r2scan+rvv10 | 600 | Na1Tl1O2 | 13.206 | 10 | −72.49499 | 0.092 | 0.0036 |
| VASP | r2scan+rvv10 | 600 | Na1Tl1O2 | 13.206 | 48 | −72.49741 | 0.094 | 0.0054 |
| VASP | r2scan+rvv10 (spin) | 500 | Li16Ag10 | 16.644 | 4 | −255.78472 |  | 0.0268 |
| VASP | r2scan+rvv10 | 600 | Li16Ag10 | 16.288 | 4 | −256.07213 | 0.004 | 0.0158 |
| VASP | r2scan+rvv10 (spin) | 500 | Li16Ag10 | 16.288 | 8 | −255.66949 |  | 0.0608 |
| VASP | r2scan+rvv10 | 500 | Li16Ag10 | 16.288 | 8 | −255.66948 |  | 0.0631 |
| VASP | r2scan+rvv10 | 600 | Li16Ag10 | 16.288 | 10 | −255.95654 | 0.004 | 0.0564 |
| VASP | r2scan+rvv10 (spin) | 500 | Li3Hg1 | 17.050 | 12 | −61.99606 |  | 0.0000 |
| VASP | r2scan+rvv10 | 600 | Li3Hg1 | 17.019 | 18 | −61.98620 | 0.031 | 0.0000 |
| VASP | r2scan+rvv10 | 600 | Li3Hg1 | 17.032 | 18 | −61.98630 | 0.006 | 0.0000 |
| VASP | r2scan+rvv10 | 600 | Li3Hg1 | 17.032 | 163 | −61.97760 | −0.168 | 0.0000 |
| VASP | r2scan+rvv10 (spin) | 500 | Li2O1 | 7.961 | 16 | −19.90133 |  | 0.0000 |
| VASP | r2scan+rvv10 | 600 | Li2O1 | 7.968 | 10 | −19.90801 | 0.002 | 0.0000 |
| VASP | r2scan+rvv10 | 600 | Li2O1 | 7.968 | 35 | −19.90823 | 0.003 | 0.0000 |
| VASP | r2scan+rvv10 (spin) | 500 | Li26Tl6 | 18.381 | 3 | −428.03733 |  | 0.1076 |
| VASP | r2scan+rvv10 | 600 | Li26Tl6 | 18.016 | 3 | −428.42109 | 0.024 | 0.0071 |
| VASP | r2scan+rvv10 | 600 | Li26Tl6 | 18.016 | 10 | −428.09430 | −0.121 | 0.0305 |
| VASP | r2scan+rvv10 (spin) | 500 | K1 | 78.046 | 8 | −8.09404 |  | 0.0000 |
| VASP | r2scan+rvv10 (spin) | 600 | K1 | 75.119 | 16 | −8.14689 | 0.005 | 0.0000 |
| VASP | r2scan+rvv10 (spin) | 600 | K1 | 75.106 | 16 | −8.14689 | 0.002 | 0.0000 |
| VASP | r2scan+rvv10 | 600 | K1 | 75.119 | 56 | −8.15328 | −0.009 | 0.0000 |
| VASP | r2scan+rvv10 (spin) | 500 | Na4 | 37.219 | 10 | −13.22443 |  | 0.0000 |
| VASP | r2scan+rvv10 | 600 | Na4 | 37.002 | 14 | −13.13524 | −0.003 | 0.0000 |
| VASP | r2scan+rvv10 | 600 | Na4 | 37.002 | 72 | −13.11468 | 0.024 | 0.0000 |
| VASP | r2scan+rvv10 (spin) | 500 | Hg2Li4 | 17.205 | 18 | −115.52714 |  | 0.0634 |
| VASP | r2scan+rvv10 | 600 | Hg2Li4 | 17.057 | 22 | −115.54976 | −0.008 | 0.0171 |
| VASP | r2scan+rvv10 (spin) | 500 | Hg2Li4 | 17.057 | 50 | −115.52655 |  | 0.0077 |
| VASP | r2scan+rvv10 | 500 | Hg2Li4 | 17.057 | 50 | −115.52655 |  | 0.0080 |
| VASP | r2scan+rvv10 | 600 | Hg2Li4 | 17.057 | 92 | −115.57102 | −0.186 | 0.0318 |
| VASP | r2scan+rvv10 (spin) | 500 | Li3Tl1 | 18.099 | 8 | −65.79491 |  | 0.0000 |
| VASP | r2scan+rvv10 (spin) | 600 | Li3Tl1 | 18.145 | 10 | −65.77781 | 0.000 | 0.0000 |
| VASP | r2scan+rvv10 (spin) | 600 | Li3Tl1 | 18.147 | 10 | −65.77781 | −0.007 | 0.0000 |
| VASP | r2scan+rvv10 | 600 | Li3Tl1 | 18.145 | 72 | −65.81104 | −0.149 | 0.0000 |
| VASP | r2scan+rvv10 (spin) | 500 | Hg1Ag5Li6 | 15.894 | 10 | −169.21608 |  | 0.0647 |
| VASP | r2scan+rvv10 (spin) | 600 | Hg1Ag5Li6 | 15.593 | 17 | −169.14461 | −0.070 | 0.0122 |
| VASP | r2scan+rvv10 (spin) | 500 | Hg1Ag5Li6 | 15.593 | 34 | −168.91829 |  | 0.0385 |
| VASP | r2scan+rvv10 | 500 | Hg1Ag5Li6 | 15.593 | 34 | −168.91829 |  | 0.0383 |
| VASP | r2scan+rvv10 | 600 | Hg1Ag5Li6 | 15.593 | 60 | −169.03503 | −0.213 | 0.0281 |
